# A search for the first reaction for F3-1: DyZnBi2Cl11

Its self-consistent runs, the preliminary ones and those for corrections included. Energies and band edges depend on the cutoff and k-points, and different programs and functionals share no zero
| Program | Functional | Cutoff (eV) | Cell | Å³/atom | k-points | Energy (eV) | Pressure (GPa) | Largest force (eV/Å) |
| --- | --- | --- | --- | --- | --- | --- | --- | --- |
| VASP | r2scan+rvv10 (spin) | 500 | Bi2Cl6 | 27.472 | 11 | −159.80792 |  | 0.0379 |
| VASP | r2scan+rvv10 | 600 | Bi2Cl6 | 25.736 | 8 | −159.85772 | 0.056 | 0.0153 |
| VASP | r2scan+rvv10 | 600 | Bi2Cl6 | 25.736 | 28 | −159.86135 | 0.116 | 0.0211 |
| VASP | r2scan+rvv10 (spin, 4f in the core) | 500 | Dy2Cl6 | 25.466 | 12 | −119.32557 |  | 0.3167 |
| VASP | r2scan+rvv10 (4f in the core) | 600 | Dy2Cl6 | 23.527 | 9 | −119.43263 | 0.001 | 0.0030 |
| VASP | r2scan+rvv10 (4f in the core) | 600 | Dy2Cl6 | 23.489 | 10 | −119.43555 | 0.009 | 0.0007 |
| VASP | r2scan+rvv10 (4f in the core) | 600 | Dy2Cl6 | 23.489 | 28 | −119.43554 | 0.112 | 0.0007 |
| VASP | r2scan+rvv10 (spin) | 500 | Zn2Cl4 | 25.103 | 9 | −48.35465 |  | 0.0383 |
| VASP | r2scan+rvv10 | 600 | Zn2Cl4 | 23.543 | 6 | −48.38712 | 0.016 | 0.0026 |
| VASP | r2scan+rvv10 | 600 | Zn2Cl4 | 23.543 | 24 | −48.38867 | 0.078 | 0.0032 |
| VASP | r2scan+rvv10 | 600 | O1H2 | 650.000 | 1 | −15.06426 | −0.002 | 0.0012 |
| VASP | r2scan+rvv10 (spin) | 500 | H24O12 | 7.553 | 6 | −189.25167 |  | 0.1471 |
| VASP | r2scan+rvv10 | 600 | H24O12 | 7.623 | 6 | −189.36404 | 0.038 | 0.0118 |
| VASP | r2scan+rvv10 | 600 | H24O12 | 7.623 | 16 | −189.36405 | −0.232 | 0.0119 |
| VASP | r2scan+rvv10 (spin) | 500 | H24O12 | 7.799 | 6 | −189.14530 |  | 0.1302 |
| VASP | r2scan+rvv10 | 600 | H24O12 | 7.701 | 6 | −189.29032 | 0.011 | 0.0062 |
| VASP | r2scan+rvv10 | 600 | H24O12 | 7.701 | 18 | −189.29003 | −0.193 | 0.0065 |
| VASP | r2scan+rvv10 (spin) | 500 | H8O4 | 6.227 | 12 | −63.04217 |  | 0.1829 |
| VASP | r2scan+rvv10 | 600 | H8O4 | 6.064 | 12 | −63.09340 | 0.126 | 0.0226 |
| VASP | r2scan+rvv10 | 600 | H8O4 | 6.064 | 40 | −63.09294 | −0.169 | 0.0225 |
| VASP | r2scan+rvv10 (spin, 4f in the core) | 500 | Dy2H24Cl6O12 | 11.214 | 6 | −310.91319 |  | 0.5595 |
| VASP | r2scan+rvv10 (4f in the core) | 600 | Dy2H24Cl6O12 | 10.651 | 5 | −311.24415 | 0.050 | 0.0312 |
| VASP | r2scan+rvv10 (4f in the core) | 600 | Dy2H24Cl6O12 | 10.651 | 18 | −311.24807 | −0.046 | 0.0304 |
| VASP | r2scan+rvv10 (spin) | 500 | Bi2Cl6 | 25.222 | 12 | −159.81692 |  | 0.1250 |
| VASP | r2scan+rvv10 | 600 | Bi2Cl6 | 25.045 | 8 | −159.82542 | 0.106 | 0.0078 |
| VASP | r2scan+rvv10 | 600 | Bi2Cl6 | 25.045 | 28 | −159.83934 | 0.066 | 0.0141 |
| VASP | r2scan+rvv10 (spin) | 500 | Zn12Cl24 | 26.457 | 4 | −289.82861 |  | 0.0721 |
| VASP | r2scan+rvv10 | 600 | Zn12Cl24 | 23.931 | 3 | −290.22994 | 0.002 | 0.0191 |
| VASP | r2scan+rvv10 | 600 | Zn12Cl24 | 23.931 | 11 | −290.23429 | 0.051 | 0.0182 |
